# The study of a defect in HSE06 for F1-1: K16CaPb11Br32O4

Its self-consistent runs, the preliminary ones and those for corrections included. Energies and band edges depend on the program, functional, cutoff and k-points. A gap that is reported also takes in k-points off these meshes. Identical rows are listed once. VASP's pressures are less well converged than its energies
| Program | Functional | Cutoff (eV) | Cell | Å³/atom | k-points | Energy (eV) | Band edges on its mesh (eV) | Pressure (GPa) | Largest force (eV/Å) |
| --- | --- | --- | --- | --- | --- | --- | --- | --- | --- |
| Our DFT code | r2scan+rvv10 | 500 | K16Ca1Pb11O4Br32 | 32.108 | 6 | −249274.17803 | 2.8985 6.6004 | −0.064 | 0.0623 |
| Our DFT code | r2scan+rvv10 | 500 | K16Ca1Pb11O4Br32 | 32.051 | 6 | −249274.18086 | 2.9261 6.6212 | 0.000 | 0.0096 |
| Our DFT code | r2scan+rvv10 | 500 | K16Ca1Pb11O4Br32 | 32.051 | 14 | −249274.18110 | 2.9388 6.6137 | −0.000 | 0.0096 |
| Our DFT code | r2scan (the frozen core as stored) | 500 | K16Ca1Pb11O4Br32 | 32.051 | 6 | −249368.75625 | 2.9377 6.6744 | 0.689 | 0.0267 |
| Our DFT code | r2scan (the frozen core as stored) | 500 | K16Ca1Pb11O4Br32 | 32.051 | 14 | −249368.75648 | 2.9502 6.6676 | 0.688 | 0.0267 |
| Our DFT code | r2scan (the frozen core as stored) | 500 | K16Ca1Pb11O4Br32 | 32.051 | 14 | −249368.75648 | 2.9502 6.6676 |  |  |
| Our DFT code | hse06 (the frozen core as stored) | 500 | K16Ca1Pb11O4Br32 | 32.051 | 3 | −248920.43402 | 2.6038 6.8438 |  |  |
| Our DFT code | r2scan (the frozen core as stored) | 500 | K16Ca1Pb11O4Br32 | 32.051 | 10 | −249368.75648 | 2.9289 6.6546 | 0.688 | 0.0267 |
| VASP | r2scan | 420 | K16Ca1Pb11O4Br32 | 32.051 | 10 | −1272.34900 |  | 0.767 | 0.0970 |
| VASP | r2scan+rvv10 | 420 | K16Ca1Pb11O4Br32 | 32.051 | 10 | −1256.11157 |  | 0.155 | 0.1115 |
| Our DFT code | r2scan | 500 | K16Ca1Pb11O4Br32 | 32.051 | 6 | −249368.81381 | 2.9418 6.6786 | 0.697 | 0.0257 |
| Our DFT code | r2scan | 500 | K16Ca1Pb11O4Br32 | 32.051 | 14 | −249368.81404 | 2.9543 6.6717 | 0.697 | 0.0257 |
| Our DFT code | r2scan | 500 | K16Ca1Pb11O4Br32 | 32.051 | 6 | −249368.81381 | 2.9418 6.6786 |  |  |

Its other runs
| Program | Run | Functional | Cutoff or basis | Atoms | k-mesh | Charge | Energy (eV) | Levels round the gap (eV) |
| --- | --- | --- | --- | --- | --- | --- | --- | --- |
| VASP | supercell | pbesol | 300 eV | 64 | one point |  | −232.93348 | −0.676 −0.590 2.684 2.719 |
| VASP | supercell | pbesol | 300 eV | 63 | one point | -1 | −228.52317 | −0.707 −0.624 2.656 2.687 |
| VASP | supercell | pbesol | 300 eV | 63 | one point | -1 | −228.53302 | −0.768 −0.682 2.491 2.616 |
| VASP | supercell | pbesol | 300 eV | 63 | one point | -1 | −228.26544 | −0.695 −0.636 2.577 2.685 |
| VASP | supercell | pbesol | 300 eV | 63 | one point | +1 | −227.34221 | −0.833 −0.752 −0.311 2.404 |
| VASP | supercell | pbesol | 300 eV | 63 | one point | +1 | −227.34267 | −0.832 −0.751 −0.306 2.409 |
| VASP | supercell | pbesol | 300 eV | 63 | one point | +1 | −227.34157 | −0.832 −0.750 −0.330 2.404 |
| VASP | supercell | pbesol | 300 eV | 63 | one point |  | −227.96756 | −0.750 −0.686 2.428 2.629; −0.752 −0.737 −0.543 2.436 |
| VASP | supercell | pbesol | 300 eV | 63 | one point |  | −227.85185 | −0.789 −0.686 2.467 2.640; −0.840 −0.751 −0.524 2.478 |
| VASP | supercell | pbesol | 300 eV | 63 | one point |  | −227.96826 | −0.752 −0.686 2.425 2.628; −0.757 −0.740 −0.542 2.433 |
| VASP | supercell | r2scan+rvv10 | 420 eV | 64 | one point |  | −1256.07834 | −0.600 −0.508 3.232 3.267 |
| VASP | supercell | r2scan+rvv10 | 420 eV | 63 | one point | -1 | −1246.32989 | −0.688 −0.626 3.042 3.206 |
| VASP | supercell | r2scan+rvv10 | 420 eV | 63 | one point | +1 | −1245.29801 | −0.742 −0.688 −0.180 2.848 |
| VASP | supercell | r2scan+rvv10 | 420 eV | 63 | one point |  | −1245.80169 | −0.729 −0.640 2.996 3.158; −0.771 −0.669 −0.310 3.004 |
| VASP | supercell distorted for a carrier | pbesol | 300 eV | 63 | one point | -1 | −228.09009 | −0.645 0.031 2.557 2.633 |
| VASP | supercell distorted for a carrier | pbesol | 300 eV | 63 | one point | -1 | −227.92376 | −0.601 0.212 2.548 2.653 |
| VASP | supercell distorted for a carrier | pbesol | 300 eV | 63 | one point | -1 | −228.10921 | −0.660 0.004 2.553 2.643 |
| VASP | supercell distorted for a carrier | pbesol | 300 eV | 63 | one point | -1 | −227.33601 | −0.224 1.076 2.351 2.520 |
| VASP | supercell distorted for a carrier | pbesol | 300 eV | 63 | one point | -1 | −227.50562 | −0.539 0.382 2.532 2.615 |
| VASP | supercell distorted for a carrier | r2scan+rvv10 | 420 eV | 63 | one point | -1 | −1245.10427 | −0.127 1.112 2.884 3.080 |
| VASP | supercell | pbesol | 300 eV | 63 | one point | -1 | −228.53671 | −0.774 −0.680 2.483 2.610 |
| VASP | supercell | pbesol | 300 eV | 64 | one point |  | −232.92442 | −0.692 −0.597 2.672 2.705 |
| VASP | supercell | hse06 | 420 eV | 63 | one point | -1 | −256.21087 | −1.029 −0.957 3.268 3.418 |
| VASP | supercell | hse06 | 420 eV | 64 | one point |  | −261.03785 | −0.933 −0.846 3.446 3.476 |
| VASP | supercell | hse06 | 420 eV | 63 | one point |  | −255.28419 | −0.970 −0.902 3.320 3.468; −0.969 −0.901 −0.144 3.321 |
